# Phonons of F1-1 in DFT: Si4SnPbO12

Calculated with VASP (r²SCAN+rVV10) and phonopy.

## The displacements

| Run | Atom | Displacement (Å) | Energy above the undisplaced cell (meV) | Restoring force over displacement (eV/Å²) | Electronic steps |
| --- | --- | --- | --- | --- | --- |
| 1 | O 1 | 0.0100 −0.0173 0.0000 | 4.19 | 20.938 | 10 |
| 2 | O 1 | −0.0100 −0.0173 0.0000 | 3.79 | 19.024 | 10 |
| 3 | O 1 | 0.0047 −0.0081 −0.0177 | 3.41 | 17.335 | 10 |
| 4 | O 5 | −0.0100 −0.0173 0.0000 | 4.26 | 21.698 | 10 |
| 5 | O 5 | 0.0047 −0.0081 −0.0177 | 5.45 | 27.473 | 10 |
| 6 | O 13 | 0.0100 −0.0173 0.0000 | 4.48 | 22.429 | 10 |
| 7 | O 13 | −0.0100 −0.0173 0.0000 | 4.57 | 23.255 | 10 |
| 8 | O 13 | 0.0047 −0.0081 −0.0177 | 3.37 | 17.266 | 10 |
| 9 | O 21 | −0.0100 −0.0173 0.0000 | 4.57 | 23.256 | 10 |
| 10 | O 21 | 0.0047 −0.0081 −0.0177 | 5.24 | 26.535 | 10 |
| 11 | Si 49 | 0.0100 −0.0173 0.0000 | 6.77 | 34.041 | 10 |
| 12 | Si 49 | −0.0100 −0.0173 0.0000 | 6.78 | 34.099 | 10 |
| 13 | Si 49 | 0.0047 −0.0081 −0.0177 | 5.58 | 28.149 | 10 |
| 14 | Sn 65 | −0.0100 −0.0173 0.0000 | 4.53 | 22.844 | 10 |
| 15 | Sn 65 | 0.0047 −0.0081 −0.0177 | 4.87 | 24.619 | 10 |
| 16 | Pb 69 | −0.0100 −0.0173 0.0000 | 3.64 | 18.429 | 10 |
| 17 | Pb 69 | 0.0047 −0.0081 −0.0177 | 4.24 | 21.354 | 10 |
| 18 | O 1 | −0.0100 0.0173 0.0000 | 4.26 | 21.698 | 10 |
| 19 | O 1 | 0.0100 0.0173 0.0000 | 3.68 | 18.719 | 10 |
| 20 | O 1 | −0.0047 0.0081 0.0177 | 3.32 | 16.745 | 10 |
| 21 | O 5 | 0.0100 0.0173 0.0000 | 4.19 | 20.945 | 10 |
| 22 | O 5 | −0.0047 0.0081 0.0177 | 5.43 | 27.187 | 10 |
| 23 | O 13 | −0.0100 0.0173 0.0000 | 4.57 | 23.238 | 10 |
| 24 | O 13 | 0.0100 0.0173 0.0000 | 4.50 | 22.460 | 10 |
| 25 | O 13 | −0.0047 0.0081 0.0177 | 3.31 | 16.573 | 10 |
| 26 | O 21 | 0.0100 0.0173 0.0000 | 4.49 | 22.468 | 10 |
| 27 | O 21 | −0.0047 0.0081 0.0177 | 5.22 | 26.009 | 10 |
| 28 | Si 49 | −0.0100 0.0173 0.0000 | 6.77 | 34.074 | 10 |
| 29 | Si 49 | 0.0100 0.0173 0.0000 | 6.78 | 34.069 | 10 |
| 30 | Si 49 | −0.0047 0.0081 0.0177 | 5.58 | 28.056 | 10 |
| 31 | Sn 65 | 0.0100 0.0173 0.0000 | 4.53 | 22.842 | 10 |
| 32 | Sn 65 | −0.0047 0.0081 0.0177 | 4.87 | 24.620 | 10 |
| 33 | Pb 69 | 0.0100 0.0173 0.0000 | 3.64 | 18.425 | 10 |
| 34 | Pb 69 | −0.0047 0.0081 0.0177 | 4.24 | 21.359 | 10 |

## The run that the report quotes

```
DAV:   4    -0.913874907081E+03   -0.14535E-02   -0.60929E-02  9600   0.239E+00    0.589E-01
DAV:   5    -0.913875466354E+03   -0.55927E-03   -0.72269E-03  9720   0.712E-01    0.454E-01
DAV:   6    -0.913875013585E+03    0.45277E-03   -0.31134E-03  9472   0.390E-01    0.145E-01
DAV:   7    -0.913875037346E+03   -0.23761E-04   -0.51856E-04  9728   0.165E-01    0.409E-02
DAV:   8    -0.913875043483E+03   -0.61370E-05   -0.10985E-04  9200   0.109E-01    0.350E-02
DAV:   9    -0.913875036735E+03    0.67482E-05   -0.29519E-05  5304   0.345E-02    0.759E-03
DAV:  10    -0.913875037762E+03   -0.10275E-05   -0.11074E-05  4304   0.255E-02
   1 F= -.91387504E+03 E0= -.91387504E+03  d E =-.597608E-63
```

```
  FREE ENERGIE OF THE ION-ELECTRON SYSTEM (eV)
  ---------------------------------------------------
  free  energy   TOTEN  =      -913.87503776 eV

  energy  without entropy=     -913.87503776  energy(sigma->0) =     -913.87503776
 POSITION                                       TOTAL-FORCE (eV/Angst)
 -----------------------------------------------------------------------------------
     -1.49311    -10.68356     -1.21495        -0.047980     -0.059322      0.031314
      3.18194    -10.68356     -1.21495         0.015772     -0.013485      0.008658
      0.84441    -14.73226     -1.21495        -0.004497      0.009939      0.001934
      0.84442     -6.63485     -1.21495         0.004531      0.022397     -0.007701
      0.84442     -1.46257     -1.21495         0.011312     -0.006827     -0.001762
      0.84442     -9.55999     -1.21495        -0.052494     -0.077901     -0.034673
      3.18194     -5.51128     -1.21495         0.013883      0.021266     -0.005997
     -1.49311     -5.51128     -1.21495        -0.011137      0.006775      0.007208
      0.64869    -12.14613     -1.21495        -0.030083     -0.082615      0.015443
      0.64869     -4.04871     -1.21495         0.009483      0.001761      0.004688
     -1.68883     -8.09742     -1.21495        -0.016658      0.001510      0.001231
      2.98621     -8.09742     -1.21495         0.017078      0.015259      0.004716
      0.58349    -12.14613     -5.74230        -0.012478     -0.004845      0.000254
      5.25853    -12.14613     -5.74230         0.003355     -0.000130      0.003888
      2.92101    -16.19484     -5.74230        -0.004943     -0.001473     -0.005268
      2.92101     -8.09742     -5.74230         0.001171      0.004988     -0.001036
     -1.46051    -10.62709     -5.74230        -0.000692     -0.008140      0.006477
      3.21454    -10.62709     -5.74230         0.006940      0.005294     -0.008413
      0.87702    -14.67580     -5.74230        -0.003445     -0.000960      0.002885
      0.87702     -6.57838     -5.74230         0.002459      0.003292     -0.000622
      5.55206     -9.61646     -5.74230         0.003657     -0.001305     -0.001474
      0.87702     -9.61646     -5.74230        -0.002718     -0.000544     -0.007338
      3.21454     -5.56775     -5.74230         0.001340      0.007073      0.011745
      3.21454    -13.66517     -5.74230        -0.001646     -0.000205      0.002973
     -0.84442     -9.55999     -7.67479        -0.004718      0.003019     -0.006732
      3.83063     -9.55999     -7.67479         0.004178      0.005627     -0.007326
      1.49311    -13.60870     -7.67479        -0.010731     -0.007886      0.006446
      1.49311     -5.51128     -7.67479         0.004859     -0.001112      0.000404
      6.16815    -10.68356     -7.67479         0.003678      0.003406     -0.001934
      1.49311    -10.68356     -7.67479        -0.002401      0.000601     -0.002227
      3.83063     -6.63485     -7.67479         0.001277      0.001674     -0.001885
      3.83063    -14.73226     -7.67479         0.000087     -0.011064      0.000104
     -0.64869    -12.14613     -7.67479        -0.003645     -0.000042     -0.002056
      4.02635    -12.14613     -7.67479         0.010073      0.005111      0.011532
      1.68883    -16.19484     -7.67479        -0.001970     -0.000403     -0.012206
      1.68883     -8.09742     -7.67479         0.001592      0.000559     -0.002108
     -0.58349    -12.14613     -3.14744        -0.047557     -0.121372     -0.051158
     -0.58349     -4.04871     -3.14744         0.014469     -0.005616      0.006985
     -2.92101     -8.09742     -3.14744        -0.008310      0.004481     -0.002875
      1.75403     -8.09742     -3.14744         0.010806      0.022084     -0.010432
     -0.87702     -9.61646     -3.14744        -0.021526     -0.072716      0.029305
      3.79803     -9.61646     -3.14744         0.011934      0.001721     -0.002374
      1.46050    -13.66517     -3.14744        -0.020424      0.004262      0.010495
      1.46051     -5.56775     -3.14744         0.015690      0.012181     -0.009075
      1.46051     -2.52967     -3.14744         0.009642     -0.010804     -0.000685
      1.46050    -10.62709     -3.14744        -0.066311     -0.071178      0.011787
      3.79803     -6.57838     -3.14744         0.002859      0.022908      0.004329
     -0.87702     -6.57838     -3.14744        -0.002087      0.006623      0.001540
     -0.01000    -10.81388     -2.17658         0.336253      0.593433      0.000772
      0.00000     -2.69914     -2.17658        -0.023408     -0.004192      0.000207
     -2.33752     -6.74785     -2.17658         0.008260     -0.014471     -0.000989
      2.33752     -6.74785     -2.17658        -0.016934     -0.036246     -0.001074
      2.33752    -17.54440     -6.71316        -0.005980      0.002550      0.006382
      2.33752     -9.44698     -6.71316        -0.002253     -0.008149      0.007032
     -0.00000    -13.49569     -6.71316         0.014290      0.005423     -0.004531
      4.67504    -13.49569     -6.71316        -0.004358      0.002902     -0.006419
     -2.33753     -9.44698     -2.17658         0.028403      0.050927     -0.031916
      2.33752     -9.44698     -2.17658        -0.127931     -0.039897      0.021131
     -0.00000    -13.49569     -2.17658         0.028709     -0.133375      0.009058
     -0.00000     -5.39828     -2.17658        -0.006441     -0.002993     -0.000542
      0.00000    -10.79656     -6.71316         0.016264     -0.000959      0.002081
      4.67505    -10.79656     -6.71316        -0.011276     -0.004565      0.000538
      2.33752    -14.84527     -6.71316         0.004393      0.008582      0.001239
      2.33752     -6.74785     -6.71316        -0.011197     -0.006303     -0.001456
      0.00000     -0.00000      0.00000        -0.008625     -0.003130     -0.001291
     -0.00000     -8.09742      0.00000         0.029186     -0.047875     -0.045722
      2.33752     -4.04871      0.00000        -0.032605     -0.016720      0.034492
     -2.33752     -4.04871      0.00000         0.029842      0.022569      0.013271
      2.33752     -4.04871     -4.44487        -0.057524      0.000487     -0.046697
      2.33752    -12.14613     -4.44487         0.003676      0.037278      0.012753
      4.67505     -8.09742     -4.44487        -0.000236     -0.008492      0.000610
     -0.00000     -8.09742     -4.44487         0.005817     -0.030653      0.032087
 -----------------------------------------------------------------------------------
    total drift:                               -0.000639     -0.000325     -0.000550
```

## Frequencies at the wave vectors that the supercell holds, in THz

(0.500, 0.000, 0.000): 3.12 3.49 4.09 5.27 5.32 5.38 5.82 6.43 7.46 7.79 8.54 9.96 10.22 10.56 11.27 11.93 12.03 12.04 12.41 13.01 13.10 13.17 13.41 13.42 13.46 14.11 15.24 15.92 16.24 16.49 16.90 17.13 17.88 17.95 18.36 19.20 19.53 20.03 20.12 20.54 20.58 21.16 21.19 21.92 22.21 22.76 22.87 24.22 24.34 24.61 24.75 24.82 25.05 26.48

(0.500, 0.500, 0.500): 3.46 3.61 4.09 4.85 5.28 5.78 5.93 5.93 7.43 7.48 9.18 9.45 10.46 10.55 11.62 11.78 11.97 11.99 12.83 12.87 12.89 13.07 13.38 13.45 13.59 13.93 15.18 15.41 16.39 16.48 17.17 17.28 17.40 17.74 19.04 19.37 19.44 19.84 20.46 20.48 20.55 20.78 21.52 21.60 22.31 22.58 23.65 23.78 24.60 24.61 24.63 24.76 25.45 25.90

Further known sources of error: the phonons' missing dipole–dipole term.
